# Thermal expansion and heat capacity: Y2Si3Se3F30, polymorph S838

The nominal charges in Y2Si3Se3F30 are Y +3, Si +4, Se +4 and F -1.

Thermal expansion and heat capacity of polymorph S838, from harmonic phonons in the learned potential
| T (K) | Heat capacity at a fixed cell (J/(K mol of atoms)) | Vibrational entropy (J/(K mol of atoms)) |
| --- | --- | --- |
| 50 | 6.48 | 5.26 |
| 100 | 10.81 | 11.14 |
| 150 | 14.10 | 16.18 |
| 200 | 16.45 | 20.58 |
| 250 | 18.17 | 24.45 |
| 300 | 19.45 | 27.88 |
| 350 | 20.43 | 30.95 |
| 400 | 21.19 | 33.73 |
| 450 | 21.79 | 36.26 |
| 500 | 22.26 | 38.59 |
| 600 | 22.95 | 42.71 |
| 700 | 23.40 | 46.28 |
| 800 | 23.72 | 49.43 |
| 900 | 23.95 | 52.24 |
| 1000 | 24.12 | 54.77 |

Limits and warnings
Polymorph S838's thermal expansion couldn't be calculated. To first order, warming to 300 K would strain it by 2.5% in the mean and 5.8% along one direction, and that theory is used only up to 1.7% and 3%. On the 12×12×4 mesh that gives the expansion, which can miss softer modes between its points, its lowest interpolated branch reaches 0.44i THz, and so soft a branch can make the strains from warming far too large.
For these phonons DFT's structure of S838 was relaxed afresh in the learned potential, which changed it by 5.6% in volume and up to 0.26 Å in an atom's place. The phonons are those of the result, which can differ from the search's structure too.
With the force constants interpolated between the supercell's own wave vectors, S838 has imaginary modes down to 0.46i THz, which are left out of any sum that meets them. At q = (−1/17, 2/17, −6/17) in the conventional cell's reciprocal axes, interpolation gives 0.46i THz, and a supercell that holds that wave vector gives 0.22 THz. So that mode is an artefact of the interpolation. False softness tends to overstate the atoms' thermal motion, and makes other values that hang on the lowest modes less sure.
In S838 68% of the rms force at 300 K isn't harmonic, so its values at that temperature and above are rough.
For F in S838 43% of the rms force isn't harmonic at 100 K, so that element's motion is rough from there.
No separate long-range electric term is added to the phonons, so the splitting of longitudinal from transverse optical modes is missing at Γ and rough near it.
Values above room temperature assume that the phase survives.

Wall time and hardware
The relaxation and the phonons at rest, under strain and at each volume, with their tests, in the learned potential, for S838 (38 atoms in the cell): 127 s on one H100 and 20 CPU cores, both shared with up to five other calculations.
